# The linear electro-optic effect: PtPb3Cl10, polymorph S6

The nominal charges in PtPb3Cl10 are Pt +4, Pb +2 and Cl -1.

The modes are from r²SCAN+rVV10, and the response to a field from r²SCAN, in our DFT code.

A field changes the inverse of ε∞ by r times the field, which is the linear electro-optic effect. In a field too fast for the crystal to change its shape, r has two parts. The electrons' is −4d/n⁴ along a principal axis, from the second-harmonic tensor d that was calculated with the piezoelectricity. In pm/V, with the light's pairs xx, yy, zz, yz, xz and xy as rows and the field along x, y and z as columns, it is:

```
-1.396   0.000  -0.342
-0.799   0.000  -1.193
-0.001   0.000   0.138
 0.000  -1.291   0.000
-0.383   0.000   0.004
 0.000  -0.809   0.000
```

The ions' part comes from modes that both carry a dipole p and have a Raman tensor R. A field E moves the mode by p·E/ω², which changes ε∞ by 4πR/V times that. The dipoles and tensors are those calculated for the infrared and Raman spectra. Each mode gives the following to r₁₁, the largest entry of the whole, and to its own largest entry, in pm/V:

| cm⁻¹ | Symmetry | Size of p (e/√amu) | Size of R (Å²/√amu) | To r₁₁ | Its largest |
| --- | --- | --- | --- | --- | --- |
| 29.9 | A′ | 0.1547 | 0.637 | -1.7034 | 1.7034 |
| 30.1 | A″ | 0.0539 | 0.129 | 0.0000 | 0.1120 |
| 30.6 | A′ | 0.2015 | 0.376 | -0.2292 | 0.9519 |
| 32.3 | A″ | 0.0381 | 0.316 | 0.0000 | 0.1539 |
| 34.2 | A″ | 0.0307 | 0.845 | 0.0000 | 0.3354 |
| 34.4 | A′ | 0.1185 | 1.078 | -0.2126 | 1.5573 |
| 37.1 | A′ | 0.1132 | 0.673 | -0.0149 | 0.7292 |
| 38.2 | A″ | 0.2094 | 0.197 | 0.0000 | 0.4168 |
| 38.7 | A′ | 0.2062 | 0.997 | 0.4370 | 2.1315 |
| 44.0 | A″ | 0.0077 | 0.428 | 0.0000 | 0.0201 |
| 46.4 | A″ | 0.0332 | 0.568 | 0.0000 | 0.1412 |
| 48.6 | A′ | 0.3074 | 0.854 | -0.5484 | 2.0611 |
| 51.8 | A′ | 0.3464 | 0.576 | -1.2063 | 1.2063 |
| 53.5 | A″ | 0.2981 | 0.552 | 0.0000 | 0.7714 |
| 54.8 | A′ | 0.3911 | 0.591 | 0.2893 | 0.9887 |
| 55.2 | A″ | 0.1424 | 0.498 | 0.0000 | 0.3179 |
| 59.9 | A′ | 0.2844 | 0.753 | -0.1617 | 1.0470 |
| 62.7 | A″ | 0.1415 | 0.393 | 0.0000 | 0.2184 |
| 63.7 | A″ | 0.3911 | 0.223 | 0.0000 | 0.2785 |
| 64.5 | A′ | 0.1957 | 0.433 | 0.3110 | 0.3110 |
| 69.4 | A″ | 0.1057 | 0.364 | 0.0000 | 0.0988 |
| 70.8 | A′ | 0.3332 | 0.988 | 0.1165 | 1.0210 |
| 79.4 | A′ | 0.0559 | 1.162 | -0.0040 | 0.1872 |
| 80.2 | A″ | 0.0420 | 0.685 | 0.0000 | 0.0613 |
| 80.5 | A′ | 0.0899 | 0.507 | 0.0020 | 0.0759 |
| 84.7 | A″ | 0.1167 | 0.441 | 0.0000 | 0.0884 |
| 92.9 | A′ | 0.0615 | 1.484 | -0.1402 | 0.1641 |
| 94.1 | A″ | 0.1324 | 0.436 | 0.0000 | 0.0979 |
| 95.2 | A′ | 0.5644 | 2.080 | -1.6816 | 1.8843 |
| 96.0 | A″ | 0.1705 | 0.442 | 0.0000 | 0.1050 |
| 101.1 | A″ | 0.0435 | 0.339 | 0.0000 | 0.0171 |
| 105.1 | A′ | 0.3342 | 1.228 | -0.5477 | 0.5477 |
| 106.8 | A″ | 0.2172 | 0.485 | 0.0000 | 0.1399 |
| 113.3 | A″ | 0.1316 | 0.318 | 0.0000 | 0.0487 |
| 113.8 | A′ | 0.3424 | 1.756 | -0.2103 | 0.8663 |
| 123.7 | A″ | 0.4204 | 0.563 | 0.0000 | 0.2268 |
| 124.8 | A′ | 0.1361 | 1.758 | -0.1526 | 0.1776 |
| 131.2 | A′ | 0.3182 | 0.378 | 0.0296 | 0.1324 |
| 131.2 | A″ | 0.0748 | 0.944 | 0.0000 | 0.0458 |
| 135.4 | A′ | 0.5447 | 1.783 | 0.1225 | 0.9419 |
| 141.8 | A″ | 0.0020 | 1.535 | 0.0000 | 0.0021 |
| 143.5 | A′ | 0.4067 | 1.319 | -0.2555 | 0.2557 |
| 145.3 | A″ | 0.1174 | 2.443 | 0.0000 | 0.1984 |
| 148.8 | A′ | 0.3693 | 1.915 | -0.3169 | 0.4948 |
| 149.5 | A″ | 0.0662 | 0.218 | 0.0000 | 0.0098 |
| 152.1 | A′ | 0.1306 | 1.691 | -0.0870 | 0.1408 |
| 154.3 | A″ | 0.0076 | 3.282 | 0.0000 | 0.0170 |
| 156.2 | A′ | 0.4829 | 3.514 | -0.0094 | 0.9650 |
| 160.0 | A′ | 0.2147 | 4.117 | 0.1508 | 0.5351 |
| 160.7 | A″ | 0.3242 | 2.678 | 0.0000 | 0.5209 |
| 163.3 | A″ | 0.3543 | 2.862 | 0.0000 | 0.4944 |
| 169.5 | A′ | 0.4970 | 3.781 | -0.2833 | 0.8182 |
| 173.0 | A′ | 0.2311 | 2.839 | 0.0252 | 0.2781 |
| 173.6 | A″ | 0.4752 | 2.115 | 0.0000 | 0.4466 |
| 178.2 | A″ | 0.0215 | 1.351 | 0.0000 | 0.0147 |
| 178.2 | A′ | 0.2309 | 0.801 | -0.0049 | 0.1042 |
| 182.7 | A″ | 0.3967 | 0.590 | 0.0000 | 0.0830 |
| 185.1 | A″ | 0.2624 | 1.287 | 0.0000 | 0.1500 |
| 187.0 | A′ | 0.2693 | 1.401 | -0.0507 | 0.1598 |
| 188.6 | A′ | 0.2462 | 2.541 | 0.0630 | 0.2072 |
| 192.1 | A′ | 0.1155 | 1.557 | 0.0275 | 0.0662 |
| 196.1 | A″ | 0.2131 | 3.485 | 0.0000 | 0.2709 |
| 201.7 | A′ | 0.0346 | 2.240 | 0.0258 | 0.0258 |
| 202.8 | A″ | 0.2403 | 1.892 | 0.0000 | 0.1807 |
| 203.0 | A″ | 0.1499 | 0.872 | 0.0000 | 0.0478 |
| 217.6 | A′ | 0.1710 | 2.814 | 0.0765 | 0.1510 |
| 220.9 | A′ | 0.0636 | 3.269 | -0.0081 | 0.0676 |
| 225.7 | A″ | 0.1165 | 0.929 | 0.0000 | 0.0276 |
| 237.8 | A″ | 0.2846 | 1.278 | 0.0000 | 0.0881 |
| 299.5 | A′ | 0.3003 | 5.919 | -0.0466 | 0.3210 |
| 300.9 | A″ | 0.0257 | 0.725 | 0.0000 | 0.0031 |
| 309.5 | A′ | 0.2317 | 9.638 | -0.3161 | 0.3735 |
| 310.4 | A″ | 0.2126 | 3.673 | 0.0000 | 0.1044 |
| 316.4 | A″ | 0.3012 | 1.787 | 0.0000 | 0.0819 |
| 317.8 | A′ | 0.4369 | 7.509 | -0.3586 | 0.5373 |
| 329.5 | A′ | 0.1652 | 8.201 | 0.0492 | 0.2270 |
| 330.2 | A″ | 0.3383 | 2.954 | 0.0000 | 0.1376 |
| 332.6 | A′ | 0.3363 | 5.243 | 0.1314 | 0.1948 |
| 336.5 | A″ | 0.0028 | 1.695 | 0.0000 | 0.0006 |
| 342.2 | A″ | 0.0005 | 0.994 | 0.0000 | 0.0001 |
| 346.7 | A′ | 0.2128 | 13.390 | 0.1850 | 0.2614 |

Together with the electrons' part, the tensor at zero strain is:

```
-7.904   0.000   1.764
 0.172   0.000   1.627
-5.064   0.000   0.170
 0.000  -1.257   0.000
 1.893   0.000  -0.461
 0.000  -1.645   0.000
```

So r₁₁ is -1.396 from the electrons plus -6.508 from the ions, or -7.904 pm/V. The bound on d gives an error of 0.012, an error of 0.348 Å² in each atom's Raman slopes 0.274, the tests of the frequencies 0.005 and the error of ε∞ 0.048, which is 0.278 in quadrature. A slow field also strains the crystal, which adds a part that isn't included. The light's frequency is taken as zero.

The error bars are numerical, and rounded up. They leave out the functional's own error, which is usually the larger, and all effects of temperature.
